# A search for the easiest hydrolysis for S3: Sr5Ge2Cl2

Its self-consistent runs, the preliminary ones and those for corrections included. Energies and band edges depend on the cutoff and k-points, and different programs and functionals share no zero
| Program | Functional | Cutoff (eV) | Cell | Å³/atom | k-points | Energy (eV) | Pressure (GPa) | Largest force (eV/Å) |
| --- | --- | --- | --- | --- | --- | --- | --- | --- |
| VASP | r2scan+rvv10 (spin) | 500 | Sr1Cl2 | 28.430 | 8 | −39.74294 |  | 0.0000 |
| VASP | r2scan+rvv10 | 600 | Sr1Cl2 | 27.998 | 8 | −39.74831 | −0.010 | 0.0000 |
| VASP | r2scan+rvv10 | 600 | Sr1Cl2 | 27.998 | 16 | −39.74834 | 0.054 | 0.0000 |
| VASP | r2scan+rvv10 (spin) | 500 | Sr8Ge4 | 33.486 | 6 | −218.10864 |  | 0.0395 |
| VASP | r2scan+rvv10 | 600 | Sr8Ge4 | 33.112 | 6 | −218.11987 | −0.012 | 0.0045 |
| VASP | r2scan+rvv10 | 600 | Sr8Ge4 | 33.112 | 18 | −218.18516 | 0.043 | 0.0108 |
| VASP | r2scan+rvv10 (spin) | 500 | Sr4Cl8 | 25.865 | 9 | −159.07157 |  | 0.0276 |
| VASP | r2scan+rvv10 | 600 | Sr4Cl8 | 25.288 | 6 | −159.10204 | 0.018 | 0.0057 |
| VASP | r2scan+rvv10 | 600 | Sr4Cl8 | 25.288 | 20 | −159.10289 | 0.094 | 0.0059 |
| VASP | r2scan+rvv10 | 600 | O1H2 | 650.000 | 1 | −15.06425 | −0.002 | 0.0013 |
| VASP | r2scan+rvv10 | 600 | O1H2 | 650.000 | 1 | −15.06427 | −0.002 | 0.0012 |
| VASP | r2scan+rvv10 | 600 | Cl1H1 | 975.000 | 1 | −10.09777 | −0.000 | 0.0006 |
| VASP | r2scan+rvv10 | 600 | Cl1H1 | 975.000 | 1 | −10.09776 | −0.000 | 0.0006 |
| VASP | r2scan+rvv10 (spin) | 500 | Sr2Ge2 | 28.813 | 16 | −68.96203 |  | 0.1327 |
| VASP | r2scan+rvv10 | 600 | Sr2Ge2 | 28.523 | 18 | −68.97629 | 0.003 | 0.0074 |
| VASP | r2scan+rvv10 | 600 | Sr2Ge2 | 28.523 | 180 | −68.96273 | −0.113 | 0.0827 |
| VASP | r2scan+rvv10 (spin) | 500 | Sr2H2Cl2 | 19.602 | 12 | −68.61608 |  | 0.0598 |
| VASP | r2scan+rvv10 | 600 | Sr2H2Cl2 | 19.237 | 9 | −68.63386 | 0.014 | 0.0062 |
| VASP | r2scan+rvv10 | 600 | Sr2H2Cl2 | 19.237 | 24 | −68.63382 | 0.016 | 0.0064 |
| VASP | r2scan+rvv10 (spin) | 500 | Sr8Cl12O2 | 25.685 | 4 | −302.51468 |  | 0.0506 |
| VASP | r2scan+rvv10 | 600 | Sr8Cl12O2 | 25.116 | 4 | −302.56511 | −0.010 | 0.0026 |
| VASP | r2scan+rvv10 | 600 | Sr8Cl12O2 | 25.116 | 12 | −302.56546 | 0.066 | 0.0026 |
| VASP | r2scan+rvv10 (spin) | 500 | Sr12Ge4O4 | 25.893 | 8 | −344.16285 |  | 0.0535 |
| VASP | r2scan+rvv10 | 600 | Sr12Ge4O4 | 25.457 | 8 | −344.19364 | −0.013 | 0.0095 |
| VASP | r2scan+rvv10 | 600 | Sr12Ge4O4 | 25.457 | 12 | −344.23162 | −0.008 | 0.0106 |
| VASP | r2scan+rvv10 (spin) | 500 | Sr10Ge6H2 | 28.810 | 5 | −295.52795 |  | 0.1651 |
| VASP | r2scan+rvv10 (spin) | 600 | Sr10Ge6H2 | 28.359 | 5 | −295.57279 | 0.003 | 0.0181 |
| VASP | r2scan+rvv10 | 500 | Sr10Ge6H2 | 28.359 | 12 | −295.50670 |  | 0.0206 |
| VASP | r2scan+rvv10 (spin) | 500 | Sr10Ge6H2 | 28.359 | 12 | −295.55107 |  | 0.0286 |
| VASP | r2scan+rvv10 (spin) | 600 | Sr10Ge6H2 | 28.359 | 18 | −295.57105 | 0.050 | 0.0341 |
| VASP | r2scan+rvv10 (spin) | 500 | Sr10Ge6 | 32.916 | 5 | −287.04862 |  | 0.0513 |
| VASP | r2scan+rvv10 | 600 | Sr10Ge6 | 32.321 | 5 | −287.08056 | −0.005 | 0.0094 |
| VASP | r2scan+rvv10 | 600 | Sr10Ge6 | 32.321 | 18 | −287.02475 | 0.039 | 0.0393 |
